# Local structure and the atoms' vibrations: MgAlAt5, polymorph S4

The nominal charges in MgAlAt5 are Mg +2, Al +3 and At -1.

Local structure and the atoms' vibrations of polymorph S4: near contacts, from PET-MAD's harmonic phonons
| Pair | Contacts in the primitive cell | Mean length (Å) | Static variance (Å²) | Thermal σ² at 20 K (Å²) | At 300 K | Range of lengths (Å) | Range of σ² at 300 K |
| --- | --- | --- | --- | --- | --- | --- | --- |
| Mg–At | 24 | 3.070 | 0.0001 | 0.0060 | 0.0240 | 3.046 to 3.090 | 0.0210 to 0.0264 |
| Al–At | 16 | 2.681 | 0.0091 | 0.0027 | 0.0057 | 2.568 to 2.780 | 0.0034 to 0.0077 |

The atoms' vibrations in S4, where β is the reduced partition function ratio for a nominal isotope one unit heavier than the element's mean mass
| Element | Kinetic energy at 300 K (meV) | Mean force constant (N/m) | 1000 ln β per mass unit at 300 K | At 600 K |
| --- | --- | --- | --- | --- |
| Mg | 40.40 | 32 | 2.48 | 0.62 |
| Al | 44.48 | 127 | 7.88 | 2.03 |
| At | 39.06 | 48 | 0.05 | 0.01 |

Limits and warnings
The motion is harmonic, so the peaks are symmetric. These values have no error bar of their own.
In S4 52% of the rms force at 600 K isn't harmonic, so its values at that temperature and above are rough.
For Mg in S4 47% of the rms force isn't harmonic at 300 K, so that element's motion is rough from there.
No separate long-range electric term is added to the phonons, so the splitting of longitudinal from transverse optical modes is missing at Γ and rough near it.
No neutron scattering length is tabulated for At in pymatgen, so no G(r) is given for neutrons.

Potential
The potential here is PET-MAD (pet-mad-s v1.6.0), an open one that learned r²SCAN and covers these elements. It has no spin–orbit coupling, and no bar covers that. At is given a mass of 209.99, and the heat and damage of radioactive decay are left out.

Wall time and hardware
The phonons and the pair distributions, in PET-MAD, for S4 (28 atoms in the cell): 162 s on 60 CPU cores, of which the potential used 32.
